# A shear to the peak of the stress for S1: Cs2SrRhCl7

Its self-consistent runs. A gap that is reported also takes in k-points off these meshes
| Program | Functional | Cutoff (eV) | Cell | Å³/atom | k-points | Energy (eV) | Band edges on its mesh (eV) | Pressure (GPa) | Largest force (eV/Å) |
| --- | --- | --- | --- | --- | --- | --- | --- | --- | --- |
| Our DFT code | r2scan+rvv10 | 500 | Cs4Sr2Rh2Cl14 | 29.487 | 11 | −57873.21751 | 3.4875 5.5199 | −0.054 | 0.0008 |
| Our DFT code | r2scan+rvv10 | 500 | Cs4Sr2Rh2Cl14 | 29.782 | 11 | −57873.20549 | 3.3742 5.4239 | −0.253 | 0.0011 |
| Our DFT code | r2scan+rvv10 | 500 | Cs4Sr2Rh2Cl14 | 29.782 | 11 | −57873.20982 | 3.3883 5.4355 | −0.193 | 0.0011 |
| Our DFT code | r2scan+rvv10 | 500 | Cs4Sr2Rh2Cl14 | 29.782 | 11 | −57873.20982 | 3.4078 5.4364 | −0.241 | 0.0021 |
| Our DFT code | r2scan+rvv10 | 500 | Cs4Sr2Rh2Cl14 | 29.383 | 11 | −57873.21812 | 3.5289 5.5526 | 0.005 | 0.0008 |
| Our DFT code | r2scan+rvv10 | 500 | Cs4Sr2Rh2Cl14 | 29.392 | 11 | −57873.21812 | 3.5250 5.5495 | 0.000 | 0.0010 |
| Our DFT code | r2scan+rvv10 | 500 | Cs4Sr2Rh2Cl14 | 29.109 | 11 | −57873.17716 | 3.6351 5.6332 | 0.203 | 0.0012 |
| Our DFT code | r2scan+rvv10 | 500 | Cs4Sr2Rh2Cl14 | 29.488 | 11 | −57873.18376 | 3.4919 5.5146 | −0.031 | 0.0002 |
| Our DFT code | r2scan+rvv10 | 500 | Cs4Sr2Rh2Cl14 | 29.437 | 11 | −57873.18393 | 3.5069 5.5290 | −0.001 | 0.0004 |
| Our DFT code | r2scan+rvv10 | 500 | Cs4Sr2Rh2Cl14 | 29.496 | 11 | −57873.07957 | 3.4793 5.4964 | 0.032 | 0.0013 |
| Our DFT code | r2scan+rvv10 | 500 | Cs4Sr2Rh2Cl14 | 29.554 | 11 | −57873.07980 | 3.4596 5.4804 | −0.001 | 0.0010 |
| Our DFT code | r2scan+rvv10 | 500 | Cs4Sr2Rh2Cl14 | 29.672 | 11 | −57872.89916 | 3.4227 5.4486 | 0.025 | 0.0011 |
| Our DFT code | r2scan+rvv10 | 500 | Cs4Sr2Rh2Cl14 | 29.700 | 11 | −57872.89985 | 3.4223 5.4430 | 0.003 | 0.0016 |
| Our DFT code | r2scan+rvv10 | 500 | Cs4Sr2Rh2Cl14 | 29.705 | 11 | −57872.89967 | 3.4226 5.4425 | −0.000 | 0.0016 |
| Our DFT code | r2scan+rvv10 | 500 | Cs4Sr2Rh2Cl14 | 29.856 | 11 | −57872.66005 | 3.3875 5.4060 | 0.061 | 0.0017 |
| Our DFT code | r2scan+rvv10 | 500 | Cs4Sr2Rh2Cl14 | 29.966 | 11 | −57872.65998 | 3.3624 5.3810 | 0.007 | 0.0010 |
| Our DFT code | r2scan+rvv10 | 500 | Cs4Sr2Rh2Cl14 | 29.981 | 11 | −57872.65956 | 3.3616 5.3783 | −0.002 | 0.0008 |
| Our DFT code | r2scan+rvv10 | 500 | Cs4Sr2Rh2Cl14 | 30.255 | 11 | −57872.41313 | 3.3037 5.3107 | −0.051 | 0.0004 |
| Our DFT code | r2scan+rvv10 | 500 | Cs4Sr2Rh2Cl14 | 30.188 | 11 | −57872.41086 | 3.3277 5.3320 | 0.002 | 0.0016 |
| Our DFT code | r2scan+rvv10 | 500 | Cs4Sr2Rh2Cl14 | 30.194 | 11 | −57872.41024 | 3.3268 5.3311 | 0.001 | 0.0007 |
| Our DFT code | r2scan+rvv10 | 500 | Cs4Sr2Rh2Cl14 | 29.843 | 11 | −57872.78431 | 3.3912 5.4103 | −0.004 | 0.0011 |
| Our DFT code | r2scan+rvv10 | 500 | Cs4Sr2Rh2Cl14 | 30.088 | 11 | −57872.53121 | 3.3451 5.3561 | 0.019 | 0.0012 |
| Our DFT code | r2scan+rvv10 | 500 | Cs4Sr2Rh2Cl14 | 30.114 | 11 | −57872.53206 | 3.3378 5.3486 | −0.003 | 0.0007 |
| Our DFT code | r2scan+rvv10 | 500 | Cs4Sr2Rh2Cl14 | 29.912 | 11 | −57872.72268 | 3.3760 5.3943 | −0.002 | 0.0019 |
